# A shear to the peak of the stress for S2: Co12PbO19

Its self-consistent runs, the preliminary ones and those for corrections included. Energies and band edges depend on the program, functional, cutoff and k-points. A gap that is reported also takes in k-points off these meshes. Identical rows are listed once. This build of our DFT code has its own zero of energy, so its totals and levels can't be compared with an earlier build's, and its gaps can differ too
| Program | Functional | Cutoff (eV) | Cell | Å³/atom | k-points | Energy (eV) | Band edges on its mesh (eV) | Pressure (GPa) | Largest force (eV/Å) |
| --- | --- | --- | --- | --- | --- | --- | --- | --- | --- |
| Our DFT code | r2scan+rvv10 (spin) | 500 | Pb1Co12O19 | 9.512 | 7 | −248.56090 |  | −0.528 | 0.0924 |
| Our DFT code | r2scan+rvv10 (spin) | 500 | Pb1Co12O19 | 9.500 | 28 | −248.56835 |  | −0.004 | 0.0014 |
| Our DFT code | r2scan+rvv10 (spin) | 500 | Pb1Co12O19 | 9.500 | 44 | −248.56678 |  | 0.001 | 0.0184 |
| Our DFT code | r2scan+rvv10 (spin) | 500 | Pb1Co12O19 | 9.500 | 114 | −248.58833 |  | −0.004 | 0.0017 |
| Our DFT code | r2scan+rvv10 (spin) | 500 | Pb1Co12O19 | 9.595 | 114 | −248.56161 |  | −2.072 | 0.0018 |
| Our DFT code | r2scan+rvv10 (spin) | 500 | Pb1Co12O19 | 9.595 | 114 | −248.56747 |  | −1.577 | 0.0005 |
| Our DFT code | r2scan+rvv10 (spin) | 500 | Pb1Co12O19 | 9.595 | 114 | −248.56134 |  | −2.074 | 0.0009 |
| Our DFT code | r2scan+rvv10 (spin) | 500 | Pb1Co12O19 | 9.500 | 114 | −248.58025 |  | 0.020 | 0.0013 |
| Our DFT code | r2scan+rvv10 (spin) | 500 | Pb1Co12O19 | 9.500 | 114 | −248.58784 |  | −0.006 | 0.0013 |
| Our DFT code | r2scan+rvv10 (spin) | 500 | Pb1Co12O19 | 9.499 | 114 | −248.58847 |  | 0.022 | 0.0008 |
| Our DFT code | r2scan+rvv10 (spin) | 500 | Pb1Co12O19 | 9.500 | 114 | −248.58874 |  | −0.005 | 0.0009 |
| Our DFT code | r2scan+rvv10 (spin) | 500 | Pb1Co12O19 | 9.503 | 114 | −248.40525 |  | −0.226 | 0.0020 |
| Our DFT code | r2scan+rvv10 (spin) | 500 | Pb1Co12O19 | 9.490 | 114 | −248.41848 |  | −0.030 | 0.0019 |
| Our DFT code | r2scan+rvv10 (spin) | 500 | Pb1Co12O19 | 9.490 | 114 | −248.41858 |  | −0.006 | 0.0007 |
| Our DFT code | r2scan+rvv10 (spin) | 500 | Pb1Co12O19 | 9.476 | 114 | −247.82303 |  | −0.156 | 0.0059 |
| Our DFT code | r2scan+rvv10 (spin) | 500 | Pb1Co12O19 | 9.468 | 114 | −247.82477 |  | 0.005 | 0.0043 |
| Our DFT code | r2scan+rvv10 (spin) | 500 | Pb1Co12O19 | 9.445 | 114 | −246.82557 |  | −0.103 | 0.0087 |
| Our DFT code | r2scan+rvv10 (spin) | 500 | Pb1Co12O19 | 9.439 | 114 | −246.81881 |  | −0.029 | 0.0063 |
| Our DFT code | r2scan+rvv10 (spin) | 500 | Pb1Co12O19 | 9.409 | 114 | −245.49786 |  | 0.039 | 0.0044 |
| Our DFT code | r2scan+rvv10 (spin) | 500 | Pb1Co12O19 | 9.405 | 114 | −245.49993 |  | 0.034 | 0.0057 |
| Our DFT code | r2scan+rvv10 (spin) | 500 | Pb1Co12O19 | 9.370 | 114 | −244.03545 | −4.9539 −4.8966 | 1.417 | 0.0041 |
| Our DFT code | r2scan+rvv10 (spin) | 500 | Pb1Co12O19 | 9.419 | 114 | −244.04796 | −4.9548 −4.8785 | 0.539 | 0.0094 |
| Our DFT code | r2scan+rvv10 (spin) | 500 | Pb1Co12O19 | 9.456 | 114 | −244.06384 | −4.9676 −4.8558 | −0.045 | 0.0063 |
| Our DFT code | r2scan+rvv10 (spin) | 500 | Pb1Co12O19 | 9.422 | 114 | −246.19099 |  | 0.007 | 0.0088 |
| Our DFT code | r2scan+rvv10 (spin) | 500 | Pb1Co12O19 | 9.431 | 114 | −244.76081 |  | −0.707 | 0.0098 |
| Our DFT code | r2scan+rvv10 (spin) | 500 | Pb1Co12O19 | 9.399 | 114 | −244.75435 |  | −0.132 | 0.0078 |
| Our DFT code | r2scan+rvv10 (spin) | 500 | Pb1Co12O19 | 9.391 | 114 | −244.75036 |  | 0.004 | 0.0052 |
| Our DFT code | r2scan+rvv10 (spin) | 500 | Pb1Co12O19 | 9.398 | 114 | −245.13096 |  | 0.011 | 0.0041 |
| Our DFT code | r2scan+rvv10 (spin) | 500 | Pb1Co12O19 | 9.424 | 114 | −244.41881 | −4.9833 −4.9305 | 0.363 | 0.0072 |
| Our DFT code | r2scan+rvv10 (spin) | 500 | Pb1Co12O19 | 9.440 | 114 | −244.43700 | −4.9888 −4.9222 | −0.002 | 0.0037 |
| Our DFT code | r2scan+rvv10 (spin) | 500 | Pb1Co12O19 | 9.441 | 114 | −244.43998 | −4.9896 −4.9224 | −0.006 | 0.0087 |
